# Phonons of CaF2 in DFT: K2Ca2Ge3F18

Calculated with VASP (r²SCAN+rVV10) and phonopy.

## The displacements

| Run | Atom | Displacement (Å) | Energy above the undisplaced cell (meV) | Restoring force over displacement (eV/Å²) | Electronic steps |
| --- | --- | --- | --- | --- | --- |
| 1 | F 1 | −0.0053 −0.0107 −0.0160 | 1.63 | 5.743 | 9 |
| 2 | Ca 41 | −0.0053 −0.0107 −0.0160 | 2.28 | 9.000 | 9 |
| 3 | F 1 | 0.0053 0.0107 0.0160 | 1.66 | 5.928 | 9 |
| 4 | Ca 41 | 0.0053 0.0107 0.0160 | 2.28 | 9.011 | 9 |

## The run that the report quotes

```
DAV:   3    -0.603500002295E+03    0.16409E-01   -0.80264E-02   984   0.139E+00    0.252E+00
DAV:   4    -0.603494567826E+03    0.54345E-02   -0.11443E-02   952   0.437E-01    0.931E-01
DAV:   5    -0.603491560031E+03    0.30078E-02   -0.17816E-02   944   0.366E-01    0.204E-01
DAV:   6    -0.603491678319E+03   -0.11829E-03   -0.17519E-03   912   0.211E-01    0.129E-01
DAV:   7    -0.603491686992E+03   -0.86724E-05   -0.85389E-05   976   0.484E-02    0.347E-02
DAV:   8    -0.603491691048E+03   -0.40560E-05   -0.41319E-05   904   0.259E-02    0.150E-02
DAV:   9    -0.603491690316E+03    0.73192E-06   -0.22251E-06   464   0.109E-02
   1 F= -.60349169E+03 E0= -.60349169E+03  d E =-.110728E-15
```

```
  FREE ENERGIE OF THE ION-ELECTRON SYSTEM (eV)
  ---------------------------------------------------
  free  energy   TOTEN  =      -603.49169032 eV

  energy  without entropy=     -603.49169032  energy(sigma->0) =     -603.49169032
 POSITION                                       TOTAL-FORCE (eV/Angst)
 -----------------------------------------------------------------------------------
     -9.47354     -9.47354     -4.06009         0.009365      0.013530      0.017472
     -1.35336    -12.18027     -4.06009        -0.000721      0.013311      0.017778
     -1.35336     -9.47354     -1.35336        -0.001047     -0.002879     -0.004167
     -4.06009    -12.18027     -6.76682        -0.002502      0.002065      0.000981
     -4.06009     -9.47354     -4.06009         0.004800     -0.000289      0.001461
     -4.06009     -6.76681     -1.35336        -0.007011     -0.000605     -0.000155
      1.35336     -4.06009     -4.06009         0.006637      0.006334      0.014880
     -6.76682     -6.76682      1.35336        -0.002834     -0.003003     -0.010189
      4.06009     -4.06009     -1.35336        -0.002254      0.001708     -0.001984
      1.35336     -6.76682     -6.76682         0.002168     -0.005218      0.000890
      1.35336    -12.18027     -6.76682         0.003981      0.008602      0.012979
      1.35336     -9.47354     -4.06009        -0.001206     -0.007536     -0.000803
      1.35336     -6.76682     -1.35336        -0.000375      0.002908     -0.003882
     -1.35336     -9.47354     -6.76681         0.000292      0.000692      0.000956
     -1.35336     -6.76682     -4.06009         0.000379     -0.001661      0.002420
     -1.35336     -4.06009     -1.35336         0.000495      0.001977     -0.001647
     -4.06009     -4.06009      1.35336         0.001665     -0.000383     -0.006205
      4.06009     -9.47354     -6.76682        -0.001471      0.000282      0.003849
      4.06009     -6.76681     -4.06009         0.001627     -0.000534     -0.000885
     -4.06009     -6.76682     -6.76682        -0.000588     -0.000787     -0.002156
     -6.76681     -6.76682     -1.35336         0.012420      0.016354      0.020466
      1.35336     -9.47354     -1.35336        -0.002757     -0.003113     -0.010108
     -1.35336    -12.18027     -6.76681         0.006445      0.006387      0.014675
     -1.35336     -9.47354     -4.06009         0.002240     -0.005319      0.000963
     -1.35336     -6.76682     -1.35336        -0.002211      0.001489     -0.001988
     -4.06009     -9.47354     -6.76682         0.001637     -0.000632     -0.000915
     -4.06009     -6.76682      1.35336        -0.001034     -0.003064     -0.004140
     -6.76682     -9.47354     -4.06009         0.000590      0.011955      0.016544
     -4.06009    -12.18027     -4.06009         0.004821     -0.000450      0.001446
     -4.06009     -9.47354     -1.35336        -0.002411      0.002040      0.000954
     -4.06009     -4.06009     -1.35336        -0.000562     -0.000876     -0.002083
      4.06009     -6.76682     -1.35336         0.000548      0.001758     -0.001688
      1.35336     -9.47354     -6.76682         0.000422     -0.001707      0.002413
      1.35336     -6.76682     -4.06009         0.000366      0.000501      0.000981
      1.35336     -4.06009     -1.35336        -0.000378      0.002866     -0.003890
     -1.35336     -6.76681     -6.76681        -0.001148     -0.007618     -0.000846
     -4.06009     -6.76682     -4.06009        -0.001398      0.000088      0.003888
      6.76681     -6.76682     -4.06009         0.001770     -0.000608     -0.006225
      4.06009     -9.47354     -9.47354        -0.006935     -0.000701     -0.000167
     -1.35336     -4.06009     -4.06009         0.004168      0.008676      0.012860
     -8.11483     -8.10949     -2.69069        -0.048225     -0.096194     -0.144576
      0.00000    -10.82690     -2.70673        -0.002345      0.023128      0.022965
     -0.00000     -8.12018     -0.00000         0.018241     -0.007160      0.016540
     -2.70673    -10.82690     -5.41345        -0.007899      0.002566     -0.011796
     -2.70673     -8.12018     -2.70673         0.001267      0.000907     -0.001705
     -2.70673     -5.41345     -0.00000         0.001529      0.000682      0.004963
     -5.41345     -8.12018     -0.00000         0.018342     -0.007409      0.016652
     -8.12018    -10.82690     -5.41345        -0.002084      0.023182      0.022686
      2.70673     -8.12018     -8.12018         0.001442      0.001017     -0.001550
      2.70673     -5.41345     -5.41345        -0.007904      0.002298     -0.011702
     -5.41345     -5.41345     -2.70673         0.013417      0.011522     -0.012863
      2.70673     -8.12018     -2.70673         0.000537      0.000930      0.007281
      0.00000    -10.82690     -8.12018        -0.003053     -0.009066      0.001720
     -0.00000     -8.12018     -5.41345        -0.001469      0.007584     -0.004282
      0.00000     -5.41345     -2.70673        -0.002951     -0.009195      0.001492
      0.00000     -2.70673     -0.00000         0.000290      0.000722      0.007448
     -5.41345     -8.12018     -5.41345        -0.010968     -0.007057      0.004904
      5.41345     -8.12018     -5.41345        -0.011081     -0.007250      0.004847
      5.41345     -5.41345     -2.70673         0.001636      0.000785      0.004862
     -2.70673     -5.41345     -5.41345         0.013283      0.011467     -0.012621
 -----------------------------------------------------------------------------------
    total drift:                                0.000257     -0.000058     -0.000185
```

## Frequencies at the wave vectors that the supercell holds, in THz

(−0.100, 0.200, 0.300): 3.91 4.15 7.13 7.19 7.33 7.92 9.94 10.39 12.96

(−0.050, 0.100, −0.350): 4.17 4.41 6.89 8.00 8.36 8.85 9.08 10.13 12.11

(0.500, 0.000, 0.500): 4.44 5.70 5.70 5.88 5.88 9.87 10.39 10.39 12.11

(−0.250, −0.500, 0.250): 5.00 5.21 6.14 7.87 7.87 8.67 8.67 10.85 11.54

(0.200, −0.400, 0.400): 5.07 5.57 5.72 7.37 8.10 8.43 9.14 10.73 11.75

Further known sources of error: the electrons' incomplete convergence; the phonons' missing dipole–dipole term.
